# A shear to the peak of the stress for S52: Sn5PbCO4

Its self-consistent runs, the preliminary ones and those for corrections included. Energies and band edges depend on the cutoff and k-points, and different programs and functionals share no zero
| Program | Functional | Cutoff (eV) | Cell | Å³/atom | k-points | Energy (eV) | Pressure (GPa) | Largest force (eV/Å) |
| --- | --- | --- | --- | --- | --- | --- | --- | --- |
| Our DFT code | r2scan+rvv10 | 500 | Pb4Sn20C4O16 | 21.281 | 26 | −178495.96953 | −0.000 | 0.0083 |
| Our DFT code | r2scan+rvv10 | 500 | Pb4Sn20C4O16 | 21.280 | 26 | −178495.96962 | −0.001 | 0.0019 |
| Our DFT code | r2scan+rvv10 | 500 | Pb4Sn20C4O16 | 21.320 | 55 | −178495.91208 | 0.003 | 0.0088 |
| Our DFT code | r2scan+rvv10 | 500 | Pb4Sn20C4O16 | 21.320 | 42 | −178495.92290 | 0.002 | 0.0007 |
| Our DFT code | r2scan+rvv10 | 500 | Pb4Sn20C4O16 | 21.533 | 42 | −178495.90733 | −0.287 | 0.0017 |
| Our DFT code | r2scan+rvv10 | 500 | Pb4Sn20C4O16 | 21.533 | 42 | −178495.91211 | −0.206 | 0.0010 |
| Our DFT code | r2scan+rvv10 | 500 | Pb4Sn20C4O16 | 21.533 | 42 | −178495.91326 | −0.166 | 0.0016 |
| Our DFT code | r2scan+rvv10 | 500 | Pb4Sn20C4O16 | 21.320 | 42 | −178495.92557 | 0.018 | 0.0016 |
| Our DFT code | r2scan+rvv10 | 500 | Pb4Sn20C4O16 | 21.320 | 42 | −178495.91992 | 0.004 | 0.0018 |
| Our DFT code | r2scan+rvv10 | 500 | Pb4Sn20C4O16 | 21.322 | 42 | −178495.92625 | 0.004 | 0.0013 |
| Our DFT code | r2scan+rvv10 | 500 | Pb4Sn20C4O16 | 21.328 | 42 | −178495.92623 | −0.001 | 0.0013 |
| Our DFT code | r2scan+rvv10 | 500 | Pb4Sn20C4O16 | 21.351 | 42 | −178495.82058 | 0.021 | 0.0011 |
| Our DFT code | r2scan+rvv10 | 500 | Pb4Sn20C4O16 | 21.381 | 42 | −178495.85325 | −0.029 | 0.0020 |
| Our DFT code | r2scan+rvv10 | 500 | Pb4Sn20C4O16 | 21.348 | 42 | −178495.85357 | −0.000 | 0.0006 |
| Our DFT code | r2scan+rvv10 | 500 | Pb4Sn20C4O16 | 21.375 | 42 | −178495.65687 | 0.124 | 0.0011 |
| Our DFT code | r2scan+rvv10 | 500 | Pb4Sn20C4O16 | 21.516 | 42 | −178495.66201 | −0.012 | 0.0019 |
| Our DFT code | r2scan+rvv10 | 500 | Pb4Sn20C4O16 | 21.503 | 42 | −178495.66226 | −0.001 | 0.0018 |
| Our DFT code | r2scan+rvv10 | 500 | Pb4Sn20C4O16 | 21.497 | 42 | −178495.66250 | 0.001 | 0.0016 |
| Our DFT code | r2scan+rvv10 | 500 | Pb4Sn20C4O16 | 21.644 | 42 | −178495.45220 | 0.109 | 0.0010 |
| Our DFT code | r2scan+rvv10 | 500 | Pb4Sn20C4O16 | 21.847 | 42 | −178495.48579 | 0.204 | 0.0027 |
| Our DFT code | r2scan+rvv10 | 500 | Pb4Sn20C4O16 | 22.231 | 42 | −178495.46671 | −0.026 | 0.0013 |
| Our DFT code | r2scan+rvv10 | 500 | Pb4Sn20C4O16 | 22.158 | 42 | −178495.50019 | −0.037 | 0.0018 |
| Our DFT code | r2scan+rvv10 | 500 | Pb4Sn20C4O16 | 22.112 | 42 | −178495.50190 | −0.016 | 0.0012 |
| Our DFT code | r2scan+rvv10 | 500 | Pb4Sn20C4O16 | 22.094 | 42 | −178495.50291 | −0.010 | 0.0020 |
| Our DFT code | r2scan+rvv10 | 500 | Pb4Sn20C4O16 | 22.069 | 42 | −178495.50466 | 0.001 | 0.0013 |
| Our DFT code | r2scan+rvv10 | 500 | Pb4Sn20C4O16 | 22.057 | 42 | −178495.50519 | −0.000 | 0.0024 |
| Our DFT code | r2scan+rvv10 | 500 | Pb4Sn20C4O16 | 22.055 | 42 | −178495.50536 | −0.005 | 0.0017 |
| Our DFT code | r2scan+rvv10 | 500 | Pb4Sn20C4O16 | 22.046 | 42 | −178495.50565 | 0.000 | 0.0018 |
| Our DFT code | r2scan+rvv10 | 500 | Pb4Sn20C4O16 | 22.049 | 42 | −178495.50561 | −0.000 | 0.0007 |
